# A search for the first reaction for S64: NaLi6Cr8CuO28

Its self-consistent runs, the preliminary ones and those for corrections included. Energies and band edges depend on the cutoff and k-points, and different programs and functionals share no zero
| Program | Functional | Cutoff (eV) | Cell | Å³/atom | k-points | Energy (eV) | Pressure (GPa) | Largest force (eV/Å) |
| --- | --- | --- | --- | --- | --- | --- | --- | --- |
| VASP | r2scan+rvv10 (spin) | 500 | Cr2O4 | 9.446 | 15 | −69.44684 |  | 0.5802 |
| VASP | r2scan+rvv10 (spin) | 600 | Cr2O4 | 9.347 | 24 | −69.55404 | 0.159 | 0.0104 |
| VASP | r2scan+rvv10 | 500 | Cr2O4 | 9.347 | 36 | −67.06453 |  | 0.4733 |
| VASP | r2scan+rvv10 (spin) | 500 | Cr2O4 | 9.347 | 36 | −69.50842 |  | 0.0402 |
| VASP | r2scan+rvv10 (spin) | 500 | Cr2O4 | 9.347 | 36 | −69.07031 |  | 0.0189 |
| VASP | r2scan+rvv10 (spin) | 500 | Cr4O8 | 9.347 | 27 | −138.33828 |  | 0.5509 |
| VASP | r2scan+rvv10 (spin) | 500 | Cr2O4 | 9.347 | 36 | −69.50250 |  | 0.0164 |
| VASP | r2scan+rvv10 (spin) | 500 | Cr4O8 | 9.347 | 28 | −138.38355 |  | 0.1858 |
| VASP | r2scan+rvv10 (spin) | 500 | Cr4O8 | 9.347 | 20 | −138.32255 |  | 0.5496 |
| VASP | r2scan+rvv10 (spin) | 500 | Cr2O4 | 10.667 | 33 | −68.79815 |  | 0.2760 |
| VASP | r2scan+rvv10 (spin) | 500 | Cr2O4 | 10.667 | 33 | −68.33418 |  | 0.6252 |
| VASP | r2scan+rvv10 (spin) | 500 | Cr4O8 | 10.667 | 18 | −136.88034 |  | 0.5671 |
| VASP | r2scan+rvv10 (spin) | 600 | Cr4O8 | 9.329 | 15 | −138.52762 | 0.012 | 0.0085 |
| VASP | r2scan+rvv10 (spin) | 600 | Cr2O4 | 9.347 | 90 | −69.55144 | 0.165 | 0.0389 |
| VASP | r2scan+rvv10 (spin) | 600 | Cr4O8 | 9.329 | 50 | −138.52613 | 0.019 | 0.0126 |
| VASP | r2scan+rvv10 (spin) | 500 | Cr2Cu2O8 | 11.784 | 12 | −117.66604 |  | 0.3391 |
| VASP | r2scan+rvv10 (spin) | 600 | Cr2Cu2O8 | 11.363 | 18 | −117.73341 | −0.039 | 0.0259 |
| VASP | r2scan+rvv10 | 500 | Cr2Cu2O8 | 11.363 | 32 | −117.34737 |  | 0.2234 |
| VASP | r2scan+rvv10 (spin) | 500 | Cr2Cu2O8 | 11.363 | 32 | −117.71003 |  | 0.0407 |
| VASP | r2scan+rvv10 (spin) | 500 | Cr2Cu2O8 | 11.363 | 32 | −117.71237 |  | 0.3214 |
| VASP | r2scan+rvv10 (spin) | 500 | Cr2Cu2O8 | 11.363 | 32 | −117.71005 |  | 0.0414 |
| VASP | r2scan+rvv10 (spin) | 500 | Cr4Cu4O16 | 11.363 | 22 | −235.30461 |  | 0.0439 |
| VASP | r2scan+rvv10 (spin) | 500 | Cr2Cu2O8 | 12.967 | 24 | −116.40309 |  | 2.3623 |
| VASP | r2scan+rvv10 (spin) | 500 | Cr2Cu2O8 | 12.967 | 24 | −116.38290 |  | 2.1810 |
| VASP | r2scan+rvv10 (spin) | 500 | Cr2Cu2O8 | 12.967 | 24 | −116.40309 |  | 2.3639 |
| VASP | r2scan+rvv10 (spin) | 600 | Cr2Cu2O8 | 11.459 | 12 | −117.76580 | −0.053 | 0.0131 |
| VASP | r2scan+rvv10 (spin) | 600 | Cr2Cu2O8 | 11.459 | 32 | −117.76660 | −0.052 | 0.0125 |
| VASP | r2scan+rvv10 (spin) | 500 | Li12Cr6O24 | 12.686 | 6 | −376.55253 |  | 0.2661 |
| VASP | r2scan+rvv10 | 600 | Li12Cr6O24 | 12.293 | 4 | −376.80298 | 0.001 | 0.0077 |
| VASP | r2scan+rvv10 | 600 | Li12Cr6O24 | 12.293 | 12 | −376.80164 | −0.055 | 0.0204 |
| VASP | r2scan+rvv10 (spin) | 500 | Li8Cr8O28 | 12.017 | 6 | −413.57593 |  | 0.5898 |
| VASP | r2scan+rvv10 | 600 | Li8Cr8O28 | 11.197 | 4 | −414.15874 | −0.019 | 0.0289 |
| VASP | r2scan+rvv10 | 600 | Li8Cr8O28 | 11.197 | 17 | −414.15630 | −0.060 | 0.0321 |
| VASP | r2scan+rvv10 (spin) | 500 | Na8Cr8O28 | 14.284 | 7 | −406.46930 |  | 0.4384 |
| VASP | r2scan+rvv10 | 600 | Na8Cr8O28 | 13.567 | 6 | −406.82836 | 0.008 | 0.0196 |
| VASP | r2scan+rvv10 | 600 | Na8Cr8O28 | 13.567 | 19 | −406.82998 | 0.039 | 0.0199 |
| VASP | r2scan+rvv10 (spin) | 500 | Cr2O4 | 9.441 | 15 | −69.49959 |  | 0.0066 |
| VASP | r2scan+rvv10 (spin) | 600 | Cr2O4 | 9.351 | 24 | −69.55397 | 0.070 | 0.0089 |
| VASP | r2scan+rvv10 | 500 | Cr2O4 | 9.351 | 36 | −67.06224 |  | 0.4784 |
| VASP | r2scan+rvv10 (spin) | 500 | Cr2O4 | 9.351 | 36 | −69.50834 |  | 0.0333 |
| VASP | r2scan+rvv10 (spin) | 500 | Cr2O4 | 9.351 | 36 | −69.07006 |  | 0.0233 |
| VASP | r2scan+rvv10 (spin) | 500 | Cr4O8 | 9.351 | 18 | −138.33702 |  | 0.5544 |
| VASP | r2scan+rvv10 (spin) | 500 | Cr2O4 | 9.351 | 36 | −69.50260 |  | 0.0087 |
| VASP | r2scan+rvv10 (spin) | 500 | Cr4O8 | 9.351 | 28 | −138.38333 |  | 0.1787 |
| VASP | r2scan+rvv10 (spin) | 500 | Cr4O8 | 9.351 | 20 | −138.32241 |  | 0.5362 |
| VASP | r2scan+rvv10 (spin) | 500 | Cr2O4 | 10.671 | 33 | −68.79477 |  | 0.2730 |
| VASP | r2scan+rvv10 (spin) | 500 | Cr2O4 | 10.671 | 33 | −68.33126 |  | 0.6328 |
| VASP | r2scan+rvv10 (spin) | 500 | Cr4O8 | 10.671 | 18 | −136.87305 |  | 0.5643 |
| VASP | r2scan+rvv10 (spin) | 600 | Cr2O4 | 9.351 | 90 | −69.55148 | 0.059 | 0.0321 |
| VASP | r2scan+rvv10 (spin) | 500 | Li4Cr4O14 | 13.058 | 9 | −206.85701 |  | 0.4272 |
| VASP | r2scan+rvv10 | 600 | Li4Cr4O14 | 12.621 | 6 | −207.03394 | −0.110 | 0.0251 |
| VASP | r2scan+rvv10 | 600 | Li4Cr4O14 | 12.621 | 24 | −207.03532 | −0.237 | 0.0273 |
| VASP | r2scan+rvv10 (spin) | 500 | Na4Cr4O14 | 14.420 | 14 | −203.07774 |  | 0.5308 |
| VASP | r2scan+rvv10 | 600 | Na4Cr4O14 | 13.364 | 7 | −203.35813 | −0.019 | 0.0157 |
| VASP | r2scan+rvv10 | 600 | Na4Cr4O14 | 13.364 | 38 | −203.35886 | −0.043 | 0.0163 |
| VASP | r2scan+rvv10 | 600 | O1H2 | 650.000 | 1 | −15.06425 | −0.002 | 0.0013 |
| VASP | r2scan+rvv10 | 600 | O1H2 | 650.000 | 1 | −15.06426 | −0.002 | 0.0012 |
| VASP | r2scan+rvv10 (spin) | 500 | H24O12 | 7.553 | 6 | −189.25167 |  | 0.1471 |
| VASP | r2scan+rvv10 | 600 | H24O12 | 7.623 | 6 | −189.36404 | 0.038 | 0.0118 |
| VASP | r2scan+rvv10 | 600 | H24O12 | 7.623 | 16 | −189.36405 | −0.232 | 0.0119 |
| VASP | r2scan+rvv10 (spin) | 500 | H24O12 | 7.799 | 6 | −189.14530 |  | 0.1302 |
| VASP | r2scan+rvv10 | 600 | H24O12 | 7.701 | 6 | −189.29033 | 0.054 | 0.0072 |
| VASP | r2scan+rvv10 | 600 | H24O12 | 7.701 | 18 | −189.29000 | −0.189 | 0.0077 |
| VASP | r2scan+rvv10 (spin) | 500 | H8O4 | 6.227 | 12 | −63.04217 |  | 0.1829 |
| VASP | r2scan+rvv10 | 600 | H8O4 | 6.064 | 12 | −63.09340 | 0.126 | 0.0226 |
| VASP | r2scan+rvv10 | 600 | H8O4 | 6.064 | 40 | −63.09294 | −0.169 | 0.0225 |
| VASP | r2scan+rvv10 (spin) | 500 | Li4Cr4H8O18 | 11.158 | 7 | −270.10513 |  | 0.5076 |
| VASP | r2scan+rvv10 | 600 | Li4Cr4H8O18 | 10.327 | 4 | −270.48908 | −0.038 | 0.0138 |
| VASP | r2scan+rvv10 | 600 | Li4Cr4H8O18 | 10.327 | 24 | −270.48982 | −0.072 | 0.0077 |
| VASP | r2scan+rvv10 (spin) | 500 | Cr2O4 | 9.461 | 24 | −69.47463 |  | 0.1283 |
| VASP | r2scan+rvv10 (spin) | 600 | Cr2O4 | 9.354 | 35 | −69.55399 | −0.039 | 0.0063 |
| VASP | r2scan+rvv10 | 500 | Cr2O4 | 9.354 | 54 | −67.06571 |  | 0.4992 |
| VASP | r2scan+rvv10 (spin) | 500 | Cr2O4 | 9.354 | 54 | −69.51106 |  | 0.0340 |
| VASP | r2scan+rvv10 (spin) | 500 | Cr2O4 | 9.354 | 54 | −69.06635 |  | 0.0327 |
| VASP | r2scan+rvv10 (spin) | 500 | Cr4O8 | 9.354 | 27 | −138.34040 |  | 0.5396 |
| VASP | r2scan+rvv10 (spin) | 500 | Cr2O4 | 9.354 | 54 | −69.50243 |  | 0.0241 |
| VASP | r2scan+rvv10 (spin) | 500 | Cr4O8 | 9.354 | 35 | −138.38246 |  | 0.1920 |
| VASP | r2scan+rvv10 (spin) | 500 | Cr2O4 | 9.354 | 56 | −69.50778 |  | 0.0486 |
| VASP | r2scan+rvv10 (spin) | 500 | Cr4O8 | 9.354 | 30 | −138.32632 |  | 0.5344 |
| VASP | r2scan+rvv10 (spin) | 500 | Cr2O4 | 10.674 | 48 | −68.79099 |  | 0.2787 |
| VASP | r2scan+rvv10 (spin) | 500 | Cr2O4 | 10.674 | 48 | −68.32616 |  | 0.6172 |
| VASP | r2scan+rvv10 (spin) | 500 | Cr4O8 | 10.674 | 26 | −136.86800 |  | 0.5656 |
| VASP | r2scan+rvv10 (spin) | 600 | Cr4O8 | 9.326 | 20 | −138.52359 | 0.123 | 0.0120 |
| VASP | r2scan+rvv10 (spin) | 600 | Cr2O4 | 9.354 | 144 | −69.55137 | −0.036 | 0.0465 |
| VASP | r2scan+rvv10 (spin) | 600 | Cr4O8 | 9.326 | 80 | −138.52582 | 0.093 | 0.0137 |
| VASP | r2scan+rvv10 (spin) | 500 | Li8Cr4H16O24 | 10.158 | 6 | −377.08266 |  | 0.5494 |
| VASP | r2scan+rvv10 | 600 | Li8Cr4H16O24 | 9.422 | 5 | −377.66310 | 0.047 | 0.0351 |
| VASP | r2scan+rvv10 | 600 | Li8Cr4H16O24 | 9.422 | 16 | −377.66536 | −0.161 | 0.0370 |
| VASP | r2scan+rvv10 (spin) | 500 | Na8Cr8H16O36 | 12.824 | 4 | −531.97701 |  | 0.7483 |
| VASP | r2scan+rvv10 | 600 | Na8Cr8H16O36 | 11.537 | 3 | −533.06444 | 0.014 | 0.0324 |
| VASP | r2scan+rvv10 | 600 | Na8Cr8H16O36 | 11.537 | 14 | −533.06608 | −0.029 | 0.0321 |
